# Thermodynamic integration for S99: Fr3Pd5

Its self-consistent runs, the preliminary ones and those for corrections included. Energies and band edges depend on the cutoff and k-points, and different programs and functionals share no zero
| Program | Functional | Cutoff (eV) | Cell | Å³/atom | k-points | Energy (eV) | Pressure (GPa) | Largest force (eV/Å) |
| --- | --- | --- | --- | --- | --- | --- | --- | --- |
| VASP | r2scan+rvv10 | 600 | Fr6Pd10 | 34.414 | 32 | −581.80358 | 0.106 | 0.0313 |
| VASP | r2scan+rvv10 | 600 | Fr12Pd20 | 34.296 | 13 | −1158.72631 | 1.090 | 2.6659 |
| VASP | r2scan+rvv10 | 600 | Fr12Pd20 | 34.363 | 16 | −1150.69422 | −0.006 | 2.2332 |
| VASP | r2scan+rvv10 | 600 | Fr12Pd20 | 33.883 | 16 | −1147.80353 | 0.524 | 2.4673 |
| VASP | r2scan+rvv10 | 600 | Fr12Pd20 | 34.386 | 14 | −1162.37480 | 0.370 | 1.3911 |
| VASP | r2scan+rvv10 | 600 | Fr12Pd20 | 35.608 | 13 | −1148.71305 | −0.433 | 3.4319 |
| VASP | r2scan+rvv10 | 600 | Fr12Pd20 | 36.033 | 16 | −1145.19762 | −0.724 | 3.5011 |
| VASP | r2scan+rvv10 | 600 | Fr12Pd20 | 33.723 | 16 | −1160.80804 | 1.068 | 1.8301 |
| VASP | r2scan+rvv10 | 600 | Fr12Pd20 | 32.325 | 14 | −1159.38692 | 0.073 | 1.8527 |
| VASP | r2scan+rvv10 | 600 | Fr12Pd20 | 32.933 | 13 | −1162.27345 | 1.006 | 1.5341 |
| VASP | r2scan+rvv10 | 600 | Fr12Pd20 | 33.963 | 16 | −1160.84054 | −0.920 | 2.0246 |
| VASP | r2scan+rvv10 | 600 | Fr12Pd20 | 35.276 | 16 | −1158.18759 | −1.755 | 1.4098 |
| VASP | r2scan+rvv10 | 600 | Fr12Pd20 | 34.895 | 14 | −1148.68017 | −1.212 | 1.6420 |
| VASP | r2scan+rvv10 | 600 | Fr12Pd20 | 30.952 | 13 | −1160.14706 | −0.306 | 2.2293 |
| VASP | r2scan+rvv10 | 600 | Fr12Pd20 | 35.727 | 16 | −1157.59867 | −0.277 | 3.2653 |
| VASP | r2scan+rvv10 | 600 | Fr12Pd20 | 33.042 | 16 | −1149.48688 | −0.998 | 5.1120 |
